# Phonons of ZnF2 in DFT: Mg5Zn8Sn5O4F28

Calculated with VASP (r²SCAN+rVV10) and phonopy.

## The displacements

| Run | Atom | Displacement (Å) | Energy above the undisplaced cell (meV) | Restoring force over displacement (eV/Å²) | Electronic steps |
| --- | --- | --- | --- | --- | --- |
| 1 | F 1 | 0.0166 0.0000 0.0111 | −1.66 | 7.109 | 21 |
| 2 | Zn 65 | 0.0166 0.0000 0.0111 | 0.85 | 11.256 | 12 |
| 3 | F 1 | −0.0166 0.0000 −0.0111 | 0.03 | 7.311 | 14 |
| 4 | Zn 65 | −0.0166 0.0000 −0.0111 | 0.84 | 11.263 | 14 |

## The run that the report quotes

```
DAV:   8    -0.702011000765E+03    0.59805E-04   -0.27285E-04  1592   0.171E-01    0.207E-02
DAV:   9    -0.702010733757E+03    0.26701E-03   -0.55109E-05  1264   0.173E-01    0.961E-03
DAV:  10    -0.702010673034E+03    0.60723E-04   -0.26184E-05  1232   0.904E-02    0.579E-03
DAV:  11    -0.702010697590E+03   -0.24555E-04   -0.27725E-05   992   0.879E-02    0.380E-03
DAV:  12    -0.702010693876E+03    0.37138E-05   -0.85717E-06   792   0.348E-02    0.184E-03
DAV:  13    -0.702010701568E+03   -0.76918E-05   -0.67369E-07   600   0.219E-02    0.115E-03
DAV:  14    -0.702010702372E+03   -0.80405E-06   -0.13709E-06   600   0.969E-03
   1 F= -.70201070E+03 E0= -.70201070E+03  d E =-.111390E-14
```

```
  FREE ENERGIE OF THE ION-ELECTRON SYSTEM (eV)
  ---------------------------------------------------
  free  energy   TOTEN  =      -702.01070237 eV

  energy  without entropy=     -702.01070237  energy(sigma->0) =     -702.01070237
 POSITION                                       TOTAL-FORCE (eV/Angst)
 -----------------------------------------------------------------------------------
      3.26651     -6.10710      6.25029        -0.009106     -0.001548     -0.012834
      3.26651     -6.10710      9.37544        -0.030564     -0.022450     -0.039481
      3.26651      3.26651      6.25029         0.000117      0.000697      0.005746
      3.26651      3.26651      9.37544        -0.001481     -0.001023      0.002045
      7.95332      3.26651     12.50059         0.001358      0.000624     -0.001284
      7.95332     -6.10710      9.37544         0.003689      0.001268      0.002305
      7.95332     -6.10710     12.50059         0.007046      0.000906      0.003013
      7.95332      3.26651      9.37544         0.003733      0.001155     -0.003806
      3.26651     -1.42029      6.25029        -0.001516     -0.001468      0.000680
      3.26651     -1.42029      9.37544        -0.000902      0.001009      0.000367
      3.26651     -1.42029     12.50059        -0.003768     -0.002191     -0.002020
      3.26651     -1.42029      3.12515        -0.003589     -0.005408      0.001153
      7.95332     -1.42029      6.25029         0.002589      0.002563      0.000329
      7.95332     -1.42029      9.37544         0.001482      0.001418     -0.000660
      7.95332     -1.42029     12.50059         0.000989     -0.000701     -0.000083
      7.95332     -1.42029     15.62573         0.001962      0.000132      0.000660
      3.76370      0.92311     14.06316        -0.036471      0.029463     -0.007416
      3.76370      0.92311      4.68772         0.002023     -0.004979      0.007168
      3.76370      0.92311      7.81287        -0.000224      0.000102      0.001956
      3.76370      0.92311     10.93801        -0.006644      0.003596     -0.001731
      8.45050      0.92311     14.06316         0.002118     -0.001268      0.001131
      8.45050      0.92311     17.18831         0.005500     -0.000467      0.005152
      8.45050      0.92311      7.81287         0.005572      0.002694     -0.004860
      8.45050      0.92311     10.93801        -0.000327     -0.000026     -0.001354
      3.76370     -3.76370      7.81287        -0.002609      0.005271     -0.004840
      3.76370     -3.76370     10.93801        -0.001222      0.004882      0.003831
      3.76370      5.60991      7.81287         0.000034     -0.000634      0.001061
      3.76370      5.60991     10.93801        -0.000807     -0.000801      0.000048
      8.45050      5.60991     14.06316         0.000573      0.000481      0.000311
      8.45050     -3.76370     10.93801         0.002331     -0.002169      0.001625
      8.45050     -3.76370     14.06316         0.005368     -0.005759     -0.000364
      8.45050      5.60991     10.93801        -0.000089      0.000349     -0.001470
      1.42029     -7.95332      6.25029        -0.033063     -0.026006     -0.044583
      1.42029      1.42029      3.12515        -0.009170     -0.001260     -0.013171
      1.42029      1.42029      6.25029        -0.001607     -0.000979      0.002059
      1.42029      1.42029      9.37544        -0.000041      0.000655      0.005696
      6.10710      1.42029     12.50059         0.003763      0.001195     -0.003978
      6.10710     -7.95332      9.37544         0.007027      0.001008      0.002945
      6.10710      1.42029      6.25029         0.003541      0.001277      0.002304
      6.10710      1.42029      9.37544         0.001234      0.000726     -0.001267
      1.42029     -3.26651      6.25029        -0.003715     -0.005260      0.001088
      1.42029     -3.26651      9.37544        -0.003882     -0.002125     -0.002059
      1.42029      6.10710      6.25029        -0.001050      0.000898      0.000328
      1.42029     -3.26651      3.12515        -0.001588     -0.001561      0.000586
      6.10710     -3.26651      6.25029         0.001380      0.001371     -0.000755
      6.10710     -3.26651      9.37544         0.002523      0.002587      0.000352
      6.10710     -3.26651     12.50059         0.001805      0.000073      0.000569
      6.10710      6.10710      9.37544         0.000894     -0.000760     -0.000196
      0.92311     -5.60991      7.81287        -0.038937      0.033005     -0.006640
      0.92311      3.76370      4.68772        -0.006491      0.003650     -0.001556
      0.92311      3.76370      7.81287        -0.000020      0.000053      0.002031
      0.92311     -5.60991      4.68772         0.002194     -0.005130      0.007119
      5.60991     -5.60991      7.81287         0.005632      0.002797     -0.004746
      5.60991     -5.60991     10.93801         0.005538     -0.000382      0.005260
      5.60991      3.76370      7.81287         0.002101     -0.001147      0.001143
      5.60991      3.76370     10.93801        -0.000185      0.000004     -0.001356
      0.92311     -0.92311      7.81287         0.000088     -0.000438      0.001168
      0.92311     -0.92311     10.93801        -0.001191      0.005061      0.003780
      0.92311     -0.92311      1.56257        -0.002634      0.005326     -0.004837
      0.92311     -0.92311      4.68772        -0.000721     -0.000769      0.000208
      5.60991     -0.92311      7.81287         0.000701      0.000546      0.000413
      5.60991     -0.92311     10.93801         0.000065      0.000360     -0.001481
      5.60991     -0.92311     14.06316         0.005696     -0.005866     -0.000332
      5.60991     -0.92311      4.68772         0.002589     -0.002147      0.001805
      2.32676     -7.03021      7.80177         0.168582     -0.030896      0.153222
      2.34340      2.34340      4.68772         0.017990      0.007458     -0.027525
      2.34340      2.34340      7.81287         0.002065      0.001120     -0.006200
      2.34340      2.34340     10.93801         0.018413      0.007596     -0.027674
      7.03021      2.34340     14.06316        -0.009541      0.000328      0.000868
      7.03021     -7.03021     10.93801        -0.010639      0.000836     -0.007250
      7.03021      2.34340      7.81287        -0.009625      0.000333      0.000928
      7.03021      2.34340     10.93801        -0.002046     -0.001549      0.005631
      2.34340     -2.34340      7.81287         0.005237      0.000338      0.000905
      2.34340     -2.34340     10.93801         0.005941     -0.004654      0.000984
      2.34340      7.03021      7.81287         0.005229      0.000347      0.000881
      2.34340     -2.34340      4.68772         0.003566      0.003949     -0.002588
      7.03021     -2.34340      7.81287        -0.002781     -0.002647      0.000854
      7.03021     -2.34340     10.93801        -0.003458      0.000255     -0.000078
      7.03021     -2.34340     14.06316        -0.005638      0.004756     -0.000545
      7.03021      7.03021     10.93801        -0.003453      0.000213     -0.000087
      4.68680      0.00000     12.50059        -0.003447      0.007962      0.017486
      4.68680      0.00000      3.12515        -0.011345      0.015796     -0.011938
      4.68680      0.00000      6.25029        -0.002963      0.001605     -0.005173
      4.68680      0.00000      9.37544         0.000379     -0.001747     -0.000496
      0.00000      0.00000      6.25029         0.000281      0.001612     -0.000335
      0.00000      0.00000      9.37544        -0.002848     -0.001533     -0.005396
      0.00000      0.00000      0.00000        -0.017298     -0.021937     -0.003211
      0.00000      0.00000      3.12515         0.002537     -0.002049      0.008769
      4.68680     -4.68680      6.25029         0.002323     -0.002210      0.008712
      4.68680     -4.68680      9.37544        -0.017173     -0.021669     -0.003181
      4.68680      4.68680      6.25029        -0.002861     -0.001517     -0.005342
      4.68680      4.68680      9.37544         0.000273      0.001593     -0.000331
      0.00000      4.68680      6.25029         0.000416     -0.001747     -0.000559
      0.00000     -4.68680      3.12515        -0.002964      0.001628     -0.005210
      0.00000     -4.68680      6.25029        -0.011400      0.016013     -0.011927
      0.00000      4.68680      3.12515        -0.003392      0.007942      0.017532
 -----------------------------------------------------------------------------------
    total drift:                                0.000650     -0.000105     -0.003016
```

## Frequencies at the wave vectors that the supercell holds, in THz

(0.000, 0.500, 0.500): 1.97 1.97 2.76 2.76 4.84 4.84 5.28 5.28 7.77 7.77 8.84 8.84 10.22 10.22 12.09 12.09 14.78 14.78

(0.500, 0.500, 0.500): 2.05 2.05 4.63 4.63 5.27 5.27 5.42 5.42 7.53 7.53 9.62 9.62 10.96 10.96 11.27 11.27 14.72 14.72

(0.250, −0.250, 0.250): 2.18 3.20 3.41 4.13 4.73 5.54 5.70 5.89 6.68 7.38 8.69 9.52 9.58 10.89 11.73 12.91 14.29 15.32

(0.000, 0.000, 0.500): 2.61 2.61 3.28 3.28 4.94 4.94 5.51 5.51 7.62 7.62 7.64 7.64 10.36 10.36 11.32 11.32 15.81 15.81

(0.500, 0.500, 0.000): 2.92 2.92 4.19 4.19 4.92 4.92 4.92 4.92 8.48 8.48 8.59 8.59 10.69 10.69 13.10 13.10 14.15 14.15

(0.500, 0.000, 0.000): 3.19 3.19 4.89 4.89 5.23 5.23 5.26 5.26 7.69 7.69 10.50 10.50 11.16 11.16 11.30 11.30 14.19 14.19

Further known sources of error: the electrons' incomplete convergence.
